# Phonons of LiBr in DFT: LiErAlPbBr9

Calculated with VASP (r²SCAN+rVV10) and phonopy.

## The displacements

| Run | Atom | Displacement (Å) | Energy above the undisplaced cell (meV) | Restoring force over displacement (eV/Å²) | Electronic steps |
| --- | --- | --- | --- | --- | --- |
| 1 | Li 1 | −0.0160 −0.0107 −0.0053 | 0.33 | 1.377 | 19 |
| 2 | Br 21 | −0.0160 −0.0107 −0.0053 | 0.62 | 2.878 | 17 |
| 3 | Li 1 | 0.0160 0.0107 0.0053 | 0.32 | 1.258 | 17 |
| 4 | Br 21 | 0.0160 0.0107 0.0053 | 0.62 | 2.877 | 18 |

## The run that the report quotes

```
DAV:  11    -0.412206687513E+03    0.63334E-04   -0.21297E-06   208   0.916E-03    0.127E-02
DAV:  12    -0.412206682110E+03    0.54030E-05   -0.32349E-07   192   0.373E-03    0.981E-03
DAV:  13    -0.412206676648E+03    0.54623E-05   -0.14805E-07   176   0.283E-03    0.611E-03
DAV:  14    -0.412206670831E+03    0.58169E-05   -0.94698E-08   184   0.169E-03    0.284E-03
DAV:  15    -0.412206667384E+03    0.34463E-05   -0.31996E-08   168   0.146E-03    0.897E-04
DAV:  16    -0.412206665861E+03    0.15235E-05   -0.13710E-08   184   0.659E-04    0.325E-04
DAV:  17    -0.412206665659E+03    0.20145E-06   -0.43424E-09   176   0.507E-04
   1 F= -.41220667E+03 E0= -.41220667E+03  d E =-.685275E-11
```

```
  FREE ENERGIE OF THE ION-ELECTRON SYSTEM (eV)
  ---------------------------------------------------
  free  energy   TOTEN  =      -412.20666566 eV

  energy  without entropy=     -412.20666566  energy(sigma->0) =     -412.20666566
 POSITION                                       TOTAL-FORCE (eV/Angst)
 -----------------------------------------------------------------------------------
      2.72281     -8.16844      2.72281        -0.002957      0.000671     -0.001891
      2.72281     -5.44562      5.44562         0.001203      0.000033      0.000076
     -5.44562     -8.16844      5.44562         0.006908      0.000699      0.004108
      5.44562     -8.16844      5.44562         0.003351      0.000437     -0.006047
     -2.72281    -10.89125      5.44562        -0.004850      0.001002     -0.003761
      0.00000     -2.72281      0.00000        -0.001638     -0.003597     -0.000531
     -8.16844     -8.16844      2.72281        -0.002766      0.000500      0.003545
      0.00000    -10.89125      8.16844         0.003861      0.000962     -0.004727
     -5.44562     -8.16844      0.00000        -0.004904     -0.000758     -0.002738
      5.44562     -5.44562      2.72281        -0.010100     -0.001224      0.003785
     -2.72281     -8.16844      2.72281         0.002495     -0.000555     -0.004095
      0.00000    -10.89125      2.72281         0.003298     -0.001279      0.000717
     -0.00000     -8.16844      5.44562        -0.003634     -0.000507      0.005461
     -5.44562     -5.44562      2.72281        -0.000110      0.000029      0.002019
      2.72281     -8.16844      8.16844         0.004985     -0.000736      0.003238
     -2.72281     -5.44562      5.44562        -0.006555     -0.001281     -0.005328
     -8.16844    -10.89125      5.44562        -0.003130     -0.001342     -0.005685
     -2.72281     -5.44562      0.00000        -0.002271      0.001048      0.004846
      0.00000     -8.16844      0.00000        -0.001684     -0.003301     -0.000544
      0.00000     -5.44562      2.72281         0.005033      0.001011      0.002224
     -0.01604     -0.01069     -0.00535         0.045227      0.032272      0.015110
      0.00000     -8.16844      2.72281         0.000979     -0.004042     -0.004538
     -0.00000     -5.44562      5.44562        -0.002765     -0.000381      0.003176
     -5.44562     -5.44562      0.00000        -0.005846     -0.000401     -0.006176
      2.72281     -8.16844      5.44562        -0.000358     -0.000006     -0.000069
     -5.44562    -10.89125      5.44562        -0.001191     -0.000171     -0.000045
     -2.72281     -5.44562      2.72281         0.000144     -0.000161      0.000043
     -2.72281    -13.61406      5.44562         0.001112     -0.001129      0.002322
      0.00000     -5.44562      0.00000         0.000553     -0.001138      0.000222
      0.00000    -13.61406      8.16844        -0.007377     -0.007644      0.000262
      2.72281     -5.44562      2.72281        -0.000803     -0.000151     -0.000001
     -2.72281     -2.72281      0.00000        -0.007631     -0.007945     -0.000139
     -2.72281    -10.89125      2.72281        -0.002753     -0.000388      0.003626
      0.00000     -2.72281      2.72281         0.000697     -0.001092      0.002241
     -0.00000    -10.89125      5.44562         0.000132     -0.000165     -0.000394
     -5.44562     -8.16844      2.72281        -0.000352     -0.000014     -0.000076
     -2.72281     -8.16844      5.44562         0.001434     -0.004104     -0.004576
      0.00000     -8.16844      8.16844        -0.000718      0.002648      0.000580
      2.72281    -10.89125      8.16844        -0.006398     -0.000375     -0.006396
     -2.72281     -8.16844      0.00000        -0.000618      0.002572      0.000155
 -----------------------------------------------------------------------------------
    total drift:                               -0.003288     -0.000086     -0.002851
```

## Frequencies at the wave vectors that the supercell holds, in THz

(−0.350, 0.100, −0.050): 2.20 2.39 3.60 5.85 5.90 10.04

(−0.300, −0.200, 0.100): 2.27 2.40 3.42 5.76 5.78 8.32

(0.500, 0.000, 0.500): 2.28 2.28 3.60 5.71 5.71 6.30

(−0.400, 0.400, −0.200): 2.77 3.01 3.47 5.98 6.00 7.64

(0.250, 0.500, −0.250): 3.14 3.20 3.20 6.11 6.11 7.11

Further known sources of error: the PAW files or their frozen cores; the phonons' missing dipole–dipole term.
